# A swap for F4-1: Rb3SrCaCdCl9

Its self-consistent runs, the preliminary ones and those for corrections included. Energies and band edges depend on the cutoff and k-points, and different programs and functionals share no zero. A gap that is reported also takes in k-points off these meshes
| Program | Functional | Cutoff (eV) | Cell | Å³/atom | k-points | Energy (eV) | Band edges on its mesh (eV) | Pressure (GPa) | Largest force (eV/Å) |
| --- | --- | --- | --- | --- | --- | --- | --- | --- | --- |
| Our DFT code | r2scan+rvv10 | 500 | Rb12Sr4Ca4Cd4Cl36 | 29.889 | 6 | −133003.45648 | 1.7166 6.7072 | −0.015 | 0.0100 |
| Our DFT code | r2scan+rvv10 | 500 | Rb12Sr4Ca4Cd4Cl36 | 29.870 | 6 | −133003.45758 | 1.7188 6.7149 | −0.000 | 0.0001 |
| Our DFT code | r2scan+rvv10 | 500 | Rb12Sr4Ca4Cd4Cl36 | 29.870 | 13 | −133003.45783 | 1.7295 6.7149 | −0.000 | 0.0001 |
| Our DFT code | r2scan+rvv10 | 500 | Rb12Sr4Ca4Cd4Cl36 | 29.870 | 3 | −133003.43543 | 1.7302 6.6615 | 0.002 | 0.0029 |
| Our DFT code | r2scan+rvv10 (spin) | 500 | Rb12Sr4Ca4Cd4Cl36 | 29.870 | 3 | −133003.43543 | 1.7302 6.6615 | 0.002 | 0.0030 |
| Our DFT code | r2scan+rvv10 | 500 | Rb12Ca4Sr4Cd4Cl36 | 29.870 | 3 | −133003.41815 | 1.7110 6.6565 | 0.006 | 0.0064 |
| Our DFT code | r2scan+rvv10 (spin) | 500 | Rb12Ca4Sr4Cd4Cl36 | 29.870 | 3 | −133003.41815 | 1.7110 6.6565 | 0.006 | 0.0064 |
| Our DFT code | r2scan+rvv10 | 500 | Rb12Sr4Ca4Cd4Cl36 | 29.870 | 3 | −133003.43549 | 1.7250 6.6652 | 0.002 | 0.0044 |
| Our DFT code | r2scan+rvv10 (spin) | 500 | Rb12Sr4Ca4Cd4Cl36 | 29.870 | 3 | −133003.43549 | 1.7250 6.6652 | 0.002 | 0.0045 |
| Our DFT code | r2scan+rvv10 | 500 | Rb12Sr4Ca4Cd4Cl36 | 29.870 | 7 | −133003.45778 | 1.7282 6.7149 | −0.000 | 0.0001 |
| Our DFT code | r2scan+rvv10 | 500 | Rb12Sr4Ca4Cd4Cl36 | 29.870 | 6 | −133003.45757 | 1.7188 6.7149 |  |  |
| Our DFT code | r2scan+rvv10 | 500 | Rb12Sr4Ca4Cd4Cl36 | 29.870 | 3 | −133003.45607 | 1.7187 6.7149 | 0.000 | 0.0003 |
| Our DFT code | r2scan+rvv10 | 500 | Rb12Sr4Ca4Cd4Cl36 | 29.870 | 7 | −133003.43718 | 1.7339 6.6615 | 0.001 | 0.0030 |
| Our DFT code | r2scan+rvv10 | 500 | Rb12Sr4Ca4Cd4Cl36 | 29.870 | 7 | −133003.43716 | 1.7314 6.6652 | 0.002 | 0.0045 |
| Our DFT code | r2scan+rvv10 | 500 | Rb12Ca4Sr4Cd4Cl36 | 29.870 | 7 | −133003.41987 | 1.7267 6.6565 | 0.006 | 0.0064 |
| Our DFT code | r2scan+rvv10 | 500 | Rb12Sr4Ca4Cd4Cl36 | 29.870 | 3 | −133003.45595 | 1.7184 6.7153 | 0.001 | 0.0057 |
